# Searches of neighbouring compositions: Ga2Sb5F21

DFT here is VASP in r²SCAN+rVV10. “The potential” is a learned interatomic potential.

GaSb2F9, as DFT relaxed it:
Cc; a 11.211, b 10.803, c 7.357, α 90.0, β 129.5, γ 90.0
Ga 4a 0.524 0.506 0.957
Sb 4a 0.927 0.355 0.869
Sb 4a 0.203 0.303 0.638
F 4a 0.026 0.048 0.707
F 4a 0.307 0.488 0.749
F 4a 0.743 0.508 0.171
F 4a 0.030 0.835 0.902
F 4a 0.011 0.173 0.008
F 4a 0.108 0.617 0.838
F 4a 0.033 0.372 0.617
F 4a 0.804 0.685 0.463
F 4a 0.784 0.740 0.082
Ga has 6 F at 1.86–1.93 Å; Sb has 4 F at 1.94–2.19 Å.

The relaxation of GaSb2F9 on the coarser k-mesh, printed by the script:
step   energy/eV  volume/Å³  force/(eV/Å)  pressure/GPa  cycles
   1  -236.67367    349.638        0.7255         2.064      22
   2  -236.68575     342.69         0.745         2.555      11
   3  -236.74746    344.101        0.1215        -0.272      14
   4  -236.74103    345.757        0.2597        -0.619      14
   5  -236.76641    345.288        0.0383         0.017      13
   6  -236.76545    343.741        0.0349         0.058      11

VASP's OSZICAR for GaSb2F9, on the final 4×4×4 k-mesh:
       N       E                     dE             d eps       ncg     rms          rms(c)
DAV:   1    -0.236771892804E+03   -0.23677E+03   -0.46050E+00 10845   0.233E+01    0.213E+00
DAV:   2    -0.236760248415E+03    0.11644E-01   -0.65161E-01 12570   0.797E+00    0.143E+00
DAV:   3    -0.236765692067E+03   -0.54437E-02   -0.10763E-01 12660   0.286E+00    0.120E+00
DAV:   4    -0.236768082803E+03   -0.23907E-02   -0.28861E-02 12960   0.215E+00    0.915E-01
DAV:   5    -0.236766951683E+03    0.11311E-02   -0.10368E-02 12765   0.678E-01    0.375E-01
DAV:   6    -0.236766815754E+03    0.13593E-03   -0.56593E-03 12600   0.127E+00    0.489E-01
DAV:   7    -0.236767181582E+03   -0.36583E-03   -0.61448E-04 11850   0.168E-01    0.809E-01
DAV:   8    -0.236766498121E+03    0.68346E-03   -0.89917E-04 11775   0.267E-01    0.387E-01
DAV:   9    -0.236766332979E+03    0.16514E-03   -0.14292E-04  8340   0.571E-02    0.271E-01
DAV:  10    -0.236766258536E+03    0.74443E-04   -0.10110E-04  8880   0.704E-02    0.261E-01
DAV:  11    -0.236766141203E+03    0.11733E-03   -0.34153E-05  7590   0.371E-02    0.190E-01
DAV:  12    -0.236766017812E+03    0.12339E-03   -0.29351E-05  7140   0.538E-02    0.125E-01
DAV:  13    -0.236765918914E+03    0.98898E-04   -0.11008E-05  6165   0.348E-02    0.635E-02
DAV:  14    -0.236765860919E+03    0.57994E-04   -0.68238E-06  6030   0.396E-02    0.313E-02
DAV:  15    -0.236765849956E+03    0.10964E-04   -0.30849E-06  5220   0.314E-02    0.249E-02
DAV:  16    -0.236765814732E+03    0.35224E-04   -0.26735E-06  5340   0.289E-02    0.319E-03
DAV:  17    -0.236765813683E+03    0.10481E-05   -0.23884E-06  5280   0.286E-02
   1 F= -.23676581E+03 E0= -.23676581E+03  d E =-.452111E-31

GaSbF6, as DFT relaxed it:
Pbcm; a 5.831, b 10.003, c 7.321, α 90.0, β 90.0, γ 90.0
Ga 4c 0.617 0.750 0.000
Sb 4d 0.878 0.086 0.250
F 8e 0.843 0.880 0.550
F 8e 0.611 0.122 0.444
F 4d 0.112 0.777 0.250
F 4d 0.617 0.809 0.250
Ga has 6 F at 1.89–1.92 Å; Sb has 5 F at 1.91–2.21 Å.

The relaxation of GaSbF6 on the coarser k-mesh, printed by the script:
step   energy/eV  volume/Å³  force/(eV/Å)  pressure/GPa  cycles
   1  -298.57877    424.396        0.5755          2.16      18
   2  -298.57297    432.266        0.5782         0.942      13
   3  -298.64868    426.699        0.0669         0.099      13
   4  -298.65159    427.022        0.0083        -0.172      13

VASP's OSZICAR for GaSbF6, on the final 4×3×3 k-mesh:
       N       E                     dE             d eps       ncg     rms          rms(c)
DAV:   1    -0.298792339735E+03   -0.29879E+03   -0.70388E+00  7620   0.311E+01    0.323E+00
DAV:   2    -0.298654504181E+03    0.13784E+00   -0.12550E+00  8070   0.131E+01    0.152E+00
DAV:   3    -0.298669718326E+03   -0.15214E-01   -0.25745E-01  8505   0.399E+00    0.173E+00
DAV:   4    -0.298673899481E+03   -0.41812E-02   -0.35418E-02  8295   0.775E-01    0.229E+00
DAV:   5    -0.298675335183E+03   -0.14357E-02   -0.26951E-02  8580   0.133E+00    0.190E+00
DAV:   6    -0.298675652892E+03   -0.31771E-03   -0.62763E-03  8580   0.382E-01    0.171E+00
DAV:   7    -0.298675663774E+03   -0.10881E-04   -0.25818E-03  7950   0.204E-01    0.162E+00
DAV:   8    -0.298675197540E+03    0.46623E-03   -0.13306E-03  8295   0.163E-01    0.113E+00
DAV:   9    -0.298674607252E+03    0.59029E-03   -0.11593E-03  7425   0.264E-01    0.817E-01
DAV:  10    -0.298674465425E+03    0.14183E-03   -0.41554E-04  7230   0.676E-02    0.743E-01
DAV:  11    -0.298674069906E+03    0.39552E-03   -0.29468E-04  6225   0.628E-02    0.567E-01
DAV:  12    -0.298672897667E+03    0.11722E-02   -0.56403E-04  6645   0.992E-02    0.102E-01
DAV:  13    -0.298672782911E+03    0.11476E-03   -0.16067E-04  5985   0.539E-02    0.622E-02
DAV:  14    -0.298672589962E+03    0.19295E-03   -0.78684E-05  4950   0.380E-02    0.266E-02
DAV:  15    -0.298672454259E+03    0.13570E-03   -0.36101E-05  4590   0.337E-02    0.190E-02
DAV:  16    -0.298672491108E+03   -0.36849E-04   -0.13384E-05  4290   0.341E-02    0.104E-02
DAV:  17    -0.298672463596E+03    0.27512E-04   -0.64575E-06  4200   0.227E-02    0.474E-03
DAV:  18    -0.298672412362E+03    0.51234E-04   -0.34303E-06  3750   0.291E-02    0.207E-02
DAV:  19    -0.298672479891E+03   -0.67529E-04   -0.20908E-06  3675   0.229E-02    0.852E-03
DAV:  20    -0.298672472175E+03    0.77163E-05   -0.18358E-06  3555   0.186E-02
   1 F= -.29867247E+03 E0= -.29867247E+03  d E =-.324195E-30

Ga2Sb3F15, as DFT relaxed it:
P1; a 4.961, b 7.794, c 15.088, α 85.9, β 88.8, γ 88.2
Ga 0.453 0.744 0.273
Ga 0.949 0.888 0.113
Ga 0.953 0.218 0.770
Ga 0.463 0.382 0.616
Sb 0.499 0.046 0.456
Sb 0.438 0.008 0.930
Sb 0.211 0.765 0.698
Sb 0.957 0.507 0.955
Sb 0.981 0.528 0.433
Sb 0.562 0.287 0.203
F 0.070 0.025 0.708
F 0.540 0.952 0.320
F 0.619 0.616 0.370
F 0.776 0.746 0.203
F 0.849 0.088 0.171
F 0.631 0.902 0.047
F 0.123 0.029 0.433
F 0.137 0.733 0.347
F 0.113 0.042 0.026
F 0.329 0.203 0.554
F 0.638 0.228 0.700
F 0.295 0.539 0.531
F 0.370 0.865 0.588
F 0.501 0.850 0.763
F 0.482 0.266 0.383
F 0.371 0.532 0.228
F 0.825 0.406 0.832
F 0.813 0.059 0.859
F 0.131 0.370 0.686
F 0.536 0.573 0.679
F 0.773 0.377 0.542
F 0.608 0.616 0.949
F 0.266 0.212 0.840
F 0.862 0.711 0.504
F 0.062 0.698 0.047
F 0.266 0.871 0.181
F 0.541 0.216 0.982
F 0.717 0.421 0.102
F 0.865 0.356 0.267
F 0.085 0.689 0.869
Ga has 6 F at 1.87–1.93 Å; Sb has 4 or 5 F at 1.91–2.24 Å.

The relaxation of Ga2Sb3F15 on the coarser k-mesh, printed by the script:
step   energy/eV  volume/Å³  force/(eV/Å)  pressure/GPa  cycles
   1  -385.38164    601.756        0.7707         1.966      22
   2  -385.41015    589.788        0.7915         2.362      19
   3  -385.53174    584.254        0.2408         0.124      17
   4  -385.53766    586.643        0.1983        -0.392      13
   5  -385.55581    583.876        0.1105        -0.071      14
   6   -385.5596    581.506        0.0778         0.015      14
   7  -385.56426    581.487        0.0359         0.001      15

VASP's OSZICAR for Ga2Sb3F15, on the final 5×3×2 k-mesh:
       N       E                     dE             d eps       ncg     rms          rms(c)
DAV:   1    -0.385568992727E+03   -0.38557E+03   -0.75506E+00 12920   0.276E+01    0.293E+00
DAV:   2    -0.385532864574E+03    0.36128E-01   -0.15861E+00 12820   0.130E+01    0.143E+00
DAV:   3    -0.385554310714E+03   -0.21446E-01   -0.34792E-01 14100   0.534E+00    0.131E+00
DAV:   4    -0.385562407166E+03   -0.80965E-02   -0.80708E-02 14070   0.195E+00    0.145E+00
DAV:   5    -0.385564521274E+03   -0.21141E-02   -0.25889E-02 14220   0.104E+00    0.228E+00
DAV:   6    -0.385567108584E+03   -0.25873E-02   -0.27491E-02 13750   0.169E+00    0.111E+00
DAV:   7    -0.385567859663E+03   -0.75108E-03   -0.12976E-02 13760   0.585E-01    0.106E+00
DAV:   8    -0.385568201438E+03   -0.34177E-03   -0.65539E-03 12770   0.296E-01    0.111E+00
DAV:   9    -0.385568260517E+03   -0.59079E-04   -0.34785E-03 12730   0.275E-01    0.105E+00
DAV:  10    -0.385568097488E+03    0.16303E-03   -0.21541E-03 11400   0.244E-01    0.918E-01
DAV:  11    -0.385565680540E+03    0.24169E-02   -0.33068E-03 11360   0.352E-01    0.164E-01
DAV:  12    -0.385567063660E+03   -0.13831E-02   -0.13301E-03 11360   0.259E-01    0.507E-01
DAV:  13    -0.385567036582E+03    0.27078E-04   -0.65293E-04 11510   0.101E-01    0.574E-01
DAV:  14    -0.385567093355E+03   -0.56772E-04   -0.27215E-04 11330   0.105E-01    0.620E-01
DAV:  15    -0.385566946501E+03    0.14685E-03   -0.13653E-04  8410   0.567E-02    0.596E-01
DAV:  16    -0.385566156116E+03    0.79039E-03   -0.19023E-04  8510   0.106E-01    0.241E-01
DAV:  17    -0.385565669067E+03    0.48705E-03   -0.20524E-04  9290   0.922E-02    0.636E-02
DAV:  18    -0.385565641843E+03    0.27223E-04   -0.10330E-04  8360   0.720E-02    0.733E-02
DAV:  19    -0.385565622110E+03    0.19733E-04   -0.57192E-05  7830   0.479E-02    0.830E-02
DAV:  20    -0.385565618000E+03    0.41101E-05   -0.26757E-05  6780   0.487E-02
   1 F= -.38556562E+03 E0= -.38556562E+03  d E =-.707518E-26

GaSb4F15, as DFT relaxed it:
P1; a 7.518, b 8.214, c 10.327, α 92.0, β 102.0, γ 103.1
Ga 0.612 0.753 0.581
Ga 0.540 0.931 0.264
Sb 0.082 0.673 0.600
Sb 0.030 0.898 0.233
Sb 0.768 0.562 0.922
Sb 0.348 0.287 0.457
Sb 0.286 0.519 0.026
Sb 0.944 0.171 0.724
Sb 0.774 0.328 0.231
Sb 0.449 0.059 0.870
F 0.737 0.554 0.121
F 0.146 0.760 0.441
F 0.222 0.095 0.917
F 0.874 0.478 0.394
F 0.844 0.773 0.526
F 0.527 0.528 0.503
F 0.415 0.202 0.722
F 0.748 0.686 0.736
F 0.755 0.850 0.263
F 0.562 0.284 0.970
F 0.519 0.613 0.903
F 0.116 0.391 0.837
F 0.985 0.089 0.142
F 0.210 0.382 0.313
F 0.389 0.716 0.645
F 0.079 0.064 0.394
F 0.188 0.364 0.561
F 0.702 0.133 0.361
F 0.509 0.832 0.421
F 0.799 0.325 0.649
F 0.045 0.507 0.081
F 0.679 0.978 0.654
F 0.825 0.166 0.874
F 0.165 0.899 0.692
F 0.213 0.697 0.924
F 0.562 0.032 0.108
F 0.529 0.352 0.251
F 0.383 0.728 0.173
F 0.330 0.022 0.267
F 0.875 0.796 0.988
Ga has 6 F at 1.85–1.92 Å; Sb has 3 or 4 F at 1.91–2.26 Å.

The relaxation of GaSb4F15 on the coarser k-mesh, printed by the script:
step   energy/eV  volume/Å³  force/(eV/Å)  pressure/GPa  cycles
   1  -410.77151    616.654        0.7884         1.974      49
   2  -410.79059    604.398        0.8075         2.336      15
   3  -410.91557    604.149        0.1294        -0.017      12
   4  -410.91873    607.871        0.1396        -0.218      13
   5  -410.93257     605.46        0.0266         0.112      12

VASP's OSZICAR for GaSb4F15, on the final 3×3×3 k-mesh:
       N       E                     dE             d eps       ncg     rms          rms(c)
DAV:   1    -0.411023972928E+03   -0.41102E+03   -0.75385E+00 11610   0.338E+01    0.322E+00
DAV:   2    -0.410919803372E+03    0.10417E+00   -0.10813E+00 12435   0.150E+01    0.139E+00
DAV:   3    -0.410929186237E+03   -0.93829E-02   -0.28241E-01 12600   0.548E+00    0.121E+00
DAV:   4    -0.410932490048E+03   -0.33038E-02   -0.43509E-02 12585   0.141E+00    0.136E+00
DAV:   5    -0.410932960786E+03   -0.47074E-03   -0.10757E-02 12600   0.666E-01    0.177E+00
DAV:   6    -0.410935171200E+03   -0.22104E-02   -0.15585E-02 12390   0.207E+00    0.703E-01
DAV:   7    -0.410933767296E+03    0.14039E-02   -0.96958E-03 12150   0.127E+00    0.575E-01
DAV:   8    -0.410933960032E+03   -0.19274E-03   -0.34889E-03 12600   0.303E-01    0.677E-01
DAV:   9    -0.410933991083E+03   -0.31051E-04   -0.15310E-03 11130   0.244E-01    0.677E-01
DAV:  10    -0.410933861572E+03    0.12951E-03   -0.10244E-03 11025   0.188E-01    0.596E-01
DAV:  11    -0.410933467475E+03    0.39410E-03   -0.81956E-04 11445   0.243E-01    0.343E-01
DAV:  12    -0.410933392086E+03    0.75389E-04   -0.49979E-04 10920   0.900E-02    0.340E-01
DAV:  13    -0.410933295752E+03    0.96334E-04   -0.27857E-04  9525   0.789E-02    0.308E-01
DAV:  14    -0.410933036289E+03    0.25946E-03   -0.21350E-04  7980   0.805E-02    0.192E-01
DAV:  15    -0.410932995734E+03    0.40555E-04   -0.12084E-04  7545   0.562E-02    0.183E-01
DAV:  16    -0.410932916929E+03    0.78806E-04   -0.76099E-05  6480   0.431E-02    0.160E-01
DAV:  17    -0.410932821528E+03    0.95400E-04   -0.53358E-05  6480   0.447E-02    0.117E-01
DAV:  18    -0.410932790605E+03    0.30923E-04   -0.31432E-05  6435   0.403E-02    0.112E-01
DAV:  19    -0.410932604040E+03    0.18656E-03   -0.49674E-05  6825   0.369E-02    0.245E-02
DAV:  20    -0.410932616576E+03   -0.12536E-04   -0.20711E-05  6345   0.421E-02    0.392E-02
DAV:  21    -0.410932591400E+03    0.25176E-04   -0.12990E-05  6300   0.302E-02    0.376E-02
DAV:  22    -0.410932554019E+03    0.37381E-04   -0.89719E-06  6210   0.302E-02    0.213E-02
DAV:  23    -0.410932521214E+03    0.32806E-04   -0.45666E-06  5670   0.295E-02    0.313E-03
DAV:  24    -0.410932533619E+03   -0.12405E-04   -0.39278E-06  5670   0.262E-02    0.115E-02
DAV:  25    -0.410932527798E+03    0.58215E-05   -0.35977E-06  5670   0.268E-02
   1 F= -.41093253E+03 E0= -.41093253E+03  d E =-.264194E-21

The lowest states of the two searches for GaSb3F12, in the potential:
group  atoms  Å³/atom  meV/atom
P1        48    15.38       0.0
P1        64    15.40       0.2
P1        64    15.40       0.2
P1        64    15.46       2.3
P1        48    15.45       2.4
P1        48    15.53       2.6
P1        64    15.49       2.7
P1        16    14.71       2.9
P1        48    15.24       3.3
P1        48    15.24       3.3
P1        64    15.18       3.4
P1        64    15.20       3.9

The lowest of them:
P1; a 8.855, b 9.299, c 10.024, α 72.6, β 69.9, γ 80.7
Ga 0.959 0.514 0.552
Ga 0.471 0.095 0.989
Ga 0.220 0.804 0.271
Sb 0.881 0.011 0.097
Sb 0.568 0.117 0.497
Sb 0.079 0.123 0.483
Sb 0.554 0.662 0.455
Sb 0.224 0.789 0.820
Sb 0.734 0.781 0.808
Sb 0.225 0.325 0.801
Sb 0.882 0.468 0.162
Sb 0.404 0.435 0.145
F 0.676 0.011 0.345
F 0.434 0.222 0.376
F 0.790 0.546 0.471
F 0.326 0.201 0.664
F 0.416 0.960 0.574
F 0.485 0.462 0.549
F 0.840 0.590 0.707
F 0.681 0.846 0.628
F 0.138 0.471 0.612
F 0.952 0.315 0.567
F 0.878 0.040 0.606
F 0.053 0.672 0.398
F 0.349 0.653 0.703
F 0.122 0.866 0.669
F 0.266 0.121 0.952
F 0.969 0.936 0.923
F 0.059 0.647 0.908
F 0.035 0.228 0.832
F 0.382 0.220 0.124
F 0.286 0.500 0.007
F 0.670 0.064 0.032
F 0.555 0.955 0.869
F 0.548 0.667 0.886
F 0.523 0.258 0.835
F 0.016 0.335 0.045
F 0.773 0.542 0.016
F 0.096 0.877 0.144
F 0.616 0.592 0.278
F 0.728 0.315 0.248
F 0.797 0.817 0.189
F 0.114 0.948 0.376
F 0.972 0.217 0.339
F 0.335 0.722 0.406
F 0.322 0.661 0.169
F 0.200 0.398 0.298
F 0.389 0.932 0.152
Ga has 5 or 6 F at 1.79–1.94 Å; Sb has 3 or 4 F at 1.90–2.27 Å.

The lowest states of the two searches for GaSb2F9, in the potential:
group  atoms  Å³/atom  meV/atom
Cc        24    14.57       0.0
Cc        24    14.57       0.0
Cc        48    14.72       1.0
Pna21     48    14.72       1.1
Pc        48    14.84       8.6
P1        48    14.86       8.9
P1        48    14.86       8.9
P1        48    14.93       9.6
P1        48    14.92       9.6
P1        48    14.99      10.4
P1        48    14.99      10.4
P1        48    15.05      11.9

The lowest of them:
Cc; a 11.321, b 10.848, c 7.396, α 90.0, β 129.7, γ 90.0
Ga 4a 0.476 0.506 0.042
Sb 4a 0.077 0.354 0.136
Sb 4a 0.797 0.305 0.362
F 4a 0.974 0.037 0.291
F 4a 0.690 0.486 0.251
F 4a 0.260 0.511 0.829
F 4a 0.966 0.835 0.080
F 4a 0.991 0.173 0.007
F 4a 0.898 0.619 0.162
F 4a 0.957 0.374 0.370
F 4a 0.197 0.691 0.545
F 4a 0.215 0.735 0.924
Ga has 6 F at 1.86–1.90 Å; Sb has 4 F at 1.91–2.18 Å.

The lowest states of the two searches for GaSb4F15, in the potential:
group  atoms  Å³/atom  meV/atom
P1        40    15.42       0.0
P1        40    15.42       0.0
P-1       40    15.35       1.0
P1        20    14.58       1.6
P1        20    14.53       2.9
P1        40    15.70       3.1
P-1       40    16.46       4.0
P1        40    15.63       5.5
P1        40    15.63       5.5
P1        40    15.68       6.0
P1        40    15.22       7.3
P1        40    15.65       7.8

The lowest of them:
P1; a 7.560, b 8.288, c 10.395, α 91.6, β 102.3, γ 103.6
Ga 0.613 0.754 0.581
Ga 0.539 0.932 0.264
Sb 0.083 0.676 0.598
Sb 0.029 0.905 0.235
Sb 0.764 0.567 0.922
Sb 0.350 0.292 0.460
Sb 0.283 0.524 0.030
Sb 0.947 0.173 0.729
Sb 0.770 0.329 0.230
Sb 0.450 0.061 0.872
F 0.736 0.553 0.117
F 0.142 0.763 0.441
F 0.225 0.094 0.916
F 0.871 0.475 0.389
F 0.842 0.763 0.526
F 0.522 0.529 0.504
F 0.416 0.194 0.722
F 0.741 0.682 0.734
F 0.755 0.858 0.261
F 0.564 0.281 0.968
F 0.519 0.612 0.901
F 0.110 0.389 0.845
F 0.990 0.092 0.143
F 0.213 0.382 0.317
F 0.391 0.723 0.640
F 0.081 0.064 0.393
F 0.193 0.361 0.563
F 0.699 0.135 0.355
F 0.518 0.831 0.420
F 0.803 0.321 0.650
F 0.048 0.509 0.084
F 0.691 0.975 0.651
F 0.821 0.160 0.871
F 0.160 0.895 0.690
F 0.215 0.696 0.926
F 0.554 0.031 0.109
F 0.529 0.351 0.247
F 0.384 0.730 0.174
F 0.331 0.017 0.272
F 0.873 0.796 0.986
Ga has 6 F at 1.84–1.92 Å; Sb has 3 or 4 F at 1.89–2.26 Å.

The lowest states of the two searches for GaSbF6, in the potential:
group  atoms  Å³/atom  meV/atom
Pbcm      32    13.26       0.0
P21/m     16    13.26       0.1
P21/m     16    13.26       0.1
P1        16    15.30       1.4
Pna21     32    15.02       2.2
C2/m      16    13.72       2.2
C2/m      16    13.72       2.2
P-1       16    13.72       2.2
P-1       16    13.71       2.2
P21/m     16    12.73       4.2
Cm        32    12.67       4.3
P21       16    13.86       4.5

The lowest of them:
Pbcm; a 5.800, b 10.045, c 7.284, α 90.0, β 90.0, γ 90.0
Ga 4c 0.618 0.250 0.500
Sb 4d 0.877 0.588 0.750
F 8e 0.844 0.379 0.051
F 8e 0.611 0.624 0.943
F 4d 0.112 0.276 0.750
F 4d 0.618 0.307 0.750
Ga has 6 F at 1.88–1.91 Å; Sb has 5 F at 1.89–2.20 Å.

The lowest states of the two searches for Ga2Sb3F15, in the potential:
group  atoms  Å³/atom  meV/atom
P1        40    15.04       0.0
P1        40    15.04       0.3
P1        40    15.46       1.0
P1        40    15.38       1.7
P1        40    14.73       2.2
P1        40    14.55       2.3
P1        20    14.77       3.8
P1        20    13.75       3.8
P1        40    14.28       4.3
P1        40    14.20       4.5
P1        20    13.80       4.9
P1        20    13.27       5.2

The lowest of them:
P1; a 5.092, b 7.921, c 14.979, α 86.6, β 87.8, γ 86.7
Ga 0.453 0.740 0.272
Ga 0.951 0.885 0.114
Ga 0.952 0.219 0.769
Ga 0.459 0.386 0.618
Sb 0.490 0.042 0.453
Sb 0.444 0.008 0.931
Sb 0.195 0.774 0.695
Sb 0.972 0.512 0.954
Sb 0.976 0.532 0.434
Sb 0.586 0.284 0.203
F 0.050 0.030 0.702
F 0.506 0.951 0.316
F 0.634 0.628 0.369
F 0.767 0.752 0.201
F 0.866 0.082 0.176
F 0.646 0.919 0.049
F 0.123 0.045 0.438
F 0.151 0.722 0.349
F 0.121 0.027 0.027
F 0.372 0.198 0.557
F 0.647 0.248 0.702
F 0.276 0.528 0.533
F 0.356 0.861 0.585
F 0.468 0.858 0.760
F 0.487 0.258 0.383
F 0.403 0.528 0.228
F 0.846 0.408 0.833
F 0.794 0.070 0.855
F 0.140 0.361 0.687
F 0.502 0.579 0.680
F 0.762 0.401 0.544
F 0.629 0.616 0.952
F 0.251 0.190 0.840
F 0.872 0.719 0.502
F 0.050 0.695 0.048
F 0.257 0.850 0.180
F 0.508 0.216 0.981
F 0.744 0.403 0.101
F 0.869 0.352 0.268
F 0.088 0.689 0.870
Ga has 6 F at 1.86–1.91 Å; Sb has 4 or 5 F at 1.89–2.22 Å.

The lowest states of the two searches for Ga3Sb5F24, in the potential:
group  atoms  Å³/atom  meV/atom
P1        32    14.13       0.0
P1        32    14.21       7.1
P1        32    14.09       8.3
P1        32    14.38       9.0
P1        32    14.38       9.0
P1        64    14.40      10.5
P1        64    14.21      11.8
P1        64    14.06      12.0
P1        32    14.65      12.8
P1        32    14.65      12.8
P1        64    14.22      13.4
P1        64    14.32      14.2

The lowest of them:
P1; a 7.085, b 8.163, c 8.421, α 77.6, β 72.2, γ 89.4
Ga 0.925 0.495 0.651
Ga 0.224 0.244 0.694
Ga 0.504 0.255 0.987
Sb 0.672 0.474 0.312
Sb 0.779 0.914 0.814
Sb 0.955 0.067 0.215
Sb 0.226 0.657 0.009
Sb 0.313 0.868 0.480
F 0.794 0.656 0.760
F 0.081 0.417 0.800
F 0.965 0.478 0.166
F 0.716 0.335 0.783
F 0.060 0.318 0.554
F 0.805 0.543 0.476
F 0.388 0.464 0.935
F 0.637 0.336 0.117
F 0.426 0.401 0.552
F 0.290 0.170 0.173
F 0.633 0.053 0.004
F 0.369 0.178 0.848
F 0.733 0.250 0.399
F 0.000 0.004 0.435
F 0.019 0.090 0.841
F 0.719 0.917 0.322
F 0.106 0.868 0.166
F 0.833 0.785 0.010
F 0.350 0.089 0.563
F 0.102 0.847 0.700
F 0.491 0.799 0.937
F 0.139 0.646 0.512
F 0.448 0.748 0.629
F 0.300 0.580 0.208
Ga has 6 F at 1.83–1.95 Å; Sb has 3 to 5 F at 1.89–2.25 Å.
